# The study of a defect for F1-1: Mg5Zn8Sn5O4F28

Its self-consistent runs, the preliminary ones and those for corrections included. Energies and band edges depend on the cutoff and k-points, and different programs and functionals share no zero. A gap that is reported also takes in k-points off these meshes
| Program | Functional | Cutoff (eV) | Cell | Å³/atom | k-points | Energy (eV) | Band edges on its mesh (eV) | Pressure (GPa) | Largest force (eV/Å) |
| --- | --- | --- | --- | --- | --- | --- | --- | --- | --- |
| Our DFT code | r2scan+rvv10 | 500 | Mg5Zn8Sn5O4F28 | 12.729 | 12 | −91390.11105 | 5.9518 9.1287 | −0.082 | 0.0971 |
| Our DFT code | r2scan+rvv10 | 500 | Mg5Zn8Sn5O4F28 | 12.740 | 12 | −91390.11860 | 5.9579 9.1394 | 0.000 | 0.0046 |
| Our DFT code | r2scan+rvv10 | 500 | Mg5Zn8Sn5O4F28 | 12.740 | 37 | −91390.11863 | 5.9555 9.1800 | 0.001 | 0.0046 |
| Our DFT code | r2scan (the frozen core as stored) | 500 | Mg5Zn8Sn5O4F28 | 12.740 | 12 | −91421.50005 | 5.9793 9.2031 | 1.157 | 0.0150 |
| Our DFT code | r2scan (the frozen core as stored) | 500 | Mg5Zn8Sn5O4F28 | 12.740 | 37 | −91421.50008 | 5.9770 9.2431 | 1.157 | 0.0150 |
| Our DFT code | r2scan (the frozen core as stored) | 500 | Mg5Zn8Sn5O4F28 | 12.740 | 37 | −91421.50008 | 5.9770 9.2431 |  |  |
| Our DFT code | hse06 (the frozen core as stored) | 500 | Mg5Zn8Sn5O4F28 | 12.740 | 6 | −91248.47386 | 5.5936 9.5102 |  |  |
| Our DFT code | r2scan (the frozen core as stored) | 500 | Mg5Zn8Sn5O4F28 | 12.740 | 23 | −91421.50008 | 5.9755 9.2667 | 1.157 | 0.0150 |
| VASP | r2scan | 420 | Mg5Zn8Sn5O4F28 | 12.740 | 23 | −461.93216 |  | −3.531 | 0.1855 |
| VASP | r2scan+rvv10 | 420 | Mg5Zn8Sn5O4F28 | 12.740 | 23 | −448.90199 |  | −4.658 | 0.2042 |
| Our DFT code | r2scan | 500 | Mg5Zn8Sn5O4F28 | 12.740 | 12 | −91421.50224 | 5.9811 9.2039 | 1.165 | 0.0169 |
| Our DFT code | r2scan | 500 | Mg5Zn8Sn5O4F28 | 12.740 | 37 | −91421.50228 | 5.9788 9.2438 | 1.165 | 0.0169 |
| Our DFT code | r2scan | 500 | Mg5Zn8Sn5O4F28 | 12.740 | 12 | −91421.50224 | 5.9811 9.2039 |  |  |
| VASP | r2scan+rvv10 | 420 | Mg2 | 22.578 | 105 | −8.04282 |  | −0.419 | 0.0000 |
| VASP | r2scan+rvv10 (spin) | 420 | O2 | 764.940 | 1 | −11.34130 |  | −0.025 | 1.5171 |
| VASP | r2scan+rvv10 | 420 | Sn2 | 35.394 | 35 | −48.67531 |  | −0.594 | 0.0000 |
| VASP | r2scan+rvv10 | 420 | Zn2 | 14.347 | 150 | −17.13515 |  | −1.587 | 0.0000 |
| Our DFT code | r2scan+rvv10 (spin) | 500 | Mg2F4 | 10.794 | 24 | −7101.04069 | 1.8489 9.8710 | −0.503 | 0.0111 |
| Our DFT code | r2scan+rvv10 | 500 | Mg2F4 | 10.754 | 18 | −7101.04111 | 1.8852 9.9327 | −0.095 | 0.0041 |
| Our DFT code | r2scan+rvv10 | 500 | Mg2F4 | 10.754 | 70 | −7101.04113 | 1.8852 9.9327 | −0.094 | 0.0041 |
| Our DFT code | r2scan+rvv10 (spin) | 500 | Sn8F16 | 18.086 | 9 | −61255.21516 | 4.3011 7.9203 | −1.739 | 0.1074 |
| Our DFT code | r2scan+rvv10 | 500 | Sn8F16 | 16.646 | 9 | −61255.41915 | 5.3893 8.7202 | −0.078 | 0.0292 |
| Our DFT code | r2scan+rvv10 | 500 | Sn8F16 | 16.646 | 40 | −61255.41908 | 5.4492 8.7203 | −0.077 | 0.0293 |
| Our DFT code | r2scan+rvv10 (spin) | 500 | Zn2F4 | 11.515 | 24 | −9890.69301 | 3.2801 7.4971 | −1.147 | 0.0054 |
| Our DFT code | r2scan+rvv10 | 500 | Zn2F4 | 11.397 | 18 | −9890.69553 | 3.4540 7.6770 | 0.060 | 0.0053 |
| Our DFT code | r2scan+rvv10 | 500 | Zn2F4 | 11.397 | 69 | −9890.69556 | 3.4540 7.6770 | 0.060 | 0.0053 |
| Our DFT code | r2scan+rvv10 (spin) | 500 | Sn2O4 | 12.091 | 24 | −14347.62643 | 8.8594 10.6065 | −1.391 | 0.0435 |
| Our DFT code | r2scan+rvv10 | 500 | Sn2O4 | 11.988 | 15 | −14347.62796 | 8.9892 10.8200 | 0.239 | 0.0072 |
| Our DFT code | r2scan+rvv10 | 500 | Sn2O4 | 11.988 | 64 | −14347.62941 | 8.9886 10.8198 | 0.264 | 0.0081 |
| Our DFT code | r2scan+rvv10 (spin) | 500 | Sn4F8 | 16.429 | 16 | −30627.77489 | 5.8311 9.0410 | −0.020 | 0.0038 |
| Our DFT code | r2scan+rvv10 | 500 | Sn4F8 | 16.429 | 12 | −30627.77484 | 5.8311 9.0410 | −0.019 | 0.0039 |
| Our DFT code | r2scan+rvv10 | 500 | Sn4F8 | 16.429 | 45 | −30627.77507 | 5.8311 9.0410 | −0.020 | 0.0038 |

Its other runs
| Program | Run | Functional | Cutoff or basis | Atoms | k-mesh | Charge | Energy (eV) | Levels round the gap (eV) |
| --- | --- | --- | --- | --- | --- | --- | --- | --- |
| VASP | supercell | pbesol | 420 eV | 100 | one point |  | −484.39668 | 1.663 1.688 4.607 4.677 |
| VASP | supercell | pbesol | 420 eV | 100 | one point | +1 | −484.54191 | 1.242 1.717 4.303 4.617 |
| VASP | supercell | pbesol | 420 eV | 100 | one point | +1 | −484.46373 | 1.370 1.672 4.381 4.623 |
| VASP | supercell | pbesol | 420 eV | 100 | one point | +1 | −484.32988 | 1.588 1.678 4.421 4.626 |
| VASP | supercell | pbesol | 420 eV | 100 | one point | -1 | −477.10838 | 1.739 3.139 4.416 4.641 |
| VASP | supercell | pbesol | 420 eV | 100 | one point | -1 | −477.66924 | 1.695 2.041 4.280 4.604 |
| VASP | supercell | pbesol | 420 eV | 100 | one point | -1 | −477.68738 | 1.695 2.016 4.271 4.595 |
| VASP | supercell | pbesol | 420 eV | 100 | one point | -1 | −477.10832 | 1.751 3.139 4.411 4.642 |
| VASP | supercell | pbesol | 420 eV | 100 | one point | -1 | −477.06208 | 1.715 3.113 4.319 4.650 |
| VASP | supercell | pbesol | 420 eV | 100 | one point | -3 | −469.72702 | 2.587 2.847 4.172 4.644 |
| VASP | supercell | pbesol | 420 eV | 100 | one point | -3 | −469.70655 | 2.721 2.869 4.289 4.646 |
| VASP | supercell | pbesol | 420 eV | 100 | one point | -3 | −469.67097 | 2.124 3.691 4.515 4.626 |
| VASP | supercell | pbesol | 420 eV | 100 | one point | -3 | −469.71293 | 2.722 2.892 4.297 4.642 |
| VASP | supercell | pbesol | 420 eV | 100 | one point | -3 | −469.71946 | 2.701 2.891 4.271 4.641 |
| VASP | supercell | pbesol | 420 eV | 100 | one point | +1 | −484.54381 | 1.245 1.727 4.295 4.619 |
| VASP | supercell | pbesol | 420 eV | 100 | one point | -1 | −477.25243 | 1.778 2.067 4.160 4.463 |
| VASP | supercell | pbesol | 420 eV | 100 | one point | -2 | −473.62185 | 1.982 3.878 4.574 4.663; 1.662 2.141 4.208 4.611 |
| VASP | supercell | pbesol | 420 eV | 100 | one point | -2 | −473.39124 | 1.988 3.424 4.416 4.606; 1.746 2.075 3.832 4.480 |
| VASP | supercell | pbesol | 420 eV | 100 | one point | -2 | −473.62137 | 1.970 3.870 4.566 4.659; 1.650 2.130 4.200 4.605 |
| VASP | supercell | pbesol | 420 eV | 100 | one point |  | −480.61670 | 1.727 3.526 4.498 4.669; 1.199 1.729 3.984 4.580 |
| VASP | supercell | pbesol | 420 eV | 100 | one point |  | −480.15300 | 1.712 2.427 4.530 4.671; 1.197 1.721 3.028 4.612 |
| VASP | supercell | pbesol | 420 eV | 100 | one point |  | −480.61553 | 1.735 3.543 4.503 4.668; 1.201 1.737 3.999 4.583 |
| VASP | supercell | r2scan+rvv10 | 420 eV | 100 | one point |  | −897.79042 | 2.020 2.046 5.310 5.524 |
| VASP | supercell | r2scan+rvv10 | 420 eV | 100 | one point | +1 | −898.88771 | 1.479 2.088 4.939 5.444 |
| VASP | supercell | r2scan+rvv10 | 420 eV | 100 | one point | -1 | −890.83764 | 2.029 2.440 4.913 5.359 |
| VASP | supercell | r2scan+rvv10 | 420 eV | 100 | one point | -3 | −881.67029 | 3.075 3.308 4.859 5.435 |
| VASP | supercell | r2scan+rvv10 | 420 eV | 100 | one point | -2 | −886.26973 | 2.349 4.252 5.353 5.428; 1.997 2.582 4.905 5.392 |
| VASP | supercell | r2scan+rvv10 | 420 eV | 100 | one point |  | −894.47662 | 2.051 3.869 5.298 5.446; 1.448 2.053 4.710 5.403 |
| VASP | supercell | pbesol | 420 eV | 100 | one point |  | −484.39441 | 1.647 1.671 4.592 4.671 |
| VASP | supercell | r2scan+rvv10 | 420 eV | 100 | one point |  | −893.12521 | 1.533 1.931 4.254 5.105; 1.402 2.020 2.186 4.573 |

Further known sources of error: forms, sites, paths or phases that the search missed.
